# More states and competing phases in DFT: KRbNb3TlO9

DFT here is VASP in r²SCAN+rVV10.

RbNb3O8, as DFT relaxed it:
Cmcm; a 3.803, b 21.730, c 9.001, α 90.0, β 90.0, γ 90.0
Rb 4c 0.500 0.987 0.250
Nb 4c 0.000 0.743 0.250
Nb 8f 0.500 0.635 0.440
O 4c 0.500 0.591 0.250
O 4c 0.500 0.716 0.250
O 8f 0.500 0.705 0.594
O 8f 0.500 0.840 0.593
O 8f 0.500 0.572 0.940
Rb has 6 O at 2.86–2.95 Å; Nb has 4 or 5 O at 1.74–2.05 Å, not counting any longer bonds.

The relaxation of RbNb3O8 on the coarser k-mesh, printed by the script:
step   energy/eV  volume/Å³  force/(eV/Å)  pressure/GPa  cycles
   1  -348.73223    376.917        0.0962        -0.454      12
   2  -348.74073    369.422        0.1029         0.874      15
   3  -348.75529     371.71        0.0348         0.089      14
   4  -348.75581    371.963        0.0125        -0.094      15

VASP's OSZICAR for RbNb3O8, on the final 6×3×2 k-mesh:
       N       E                     dE             d eps       ncg     rms          rms(c)
DAV:   1    -0.349830053932E+03   -0.34983E+03   -0.96408E+00  5994   0.180E+01    0.378E+01
DAV:   2    -0.348856508300E+03    0.97355E+00   -0.46951E+00  6128   0.181E+01    0.122E+01
DAV:   3    -0.348804311833E+03    0.52196E-01   -0.75098E-01  5850   0.651E+00    0.669E+00
DAV:   4    -0.348769074108E+03    0.35238E-01   -0.11342E-01  5968   0.289E+00    0.253E+00
DAV:   5    -0.348769329224E+03   -0.25512E-03   -0.16548E-02  5662   0.856E-01    0.705E-01
DAV:   6    -0.348769375987E+03   -0.46763E-04   -0.30487E-03  6016   0.369E-01    0.914E-01
DAV:   7    -0.348769429935E+03   -0.53948E-04   -0.39240E-04  6106   0.149E-01    0.549E-01
DAV:   8    -0.348769463740E+03   -0.33805E-04   -0.27033E-04  5296   0.983E-02    0.120E-01
DAV:   9    -0.348769461581E+03    0.21588E-05   -0.15895E-05  3272   0.280E-02
   1 F= -.34876946E+03 E0= -.34876946E+03  d E =-.142379E-18

Tl, as DFT relaxed it:
Im-3m; a 3.885, b 3.885, c 3.885, α 90.0, β 90.0, γ 90.0
Tl 2a 0.000 0.000 0.000
Tl has 14 neighbours at 3.36–3.89 Å.

The relaxation of Tl on the coarser k-mesh, printed by the script:
step  energy/eV  volume/Å³  force/(eV/Å)  pressure/GPa  cycles
   1  -52.57913     30.512             0        -1.212       7
   2  -52.58264     29.906             0         -0.61      10
   3  -52.58364     29.322             0         0.059      10

VASP's OSZICAR for Tl, on the final 12×12×12 k-mesh:
       N       E                     dE             d eps       ncg     rms          rms(c)
DAV:   1    -0.526153099177E+02   -0.52615E+02   -0.31772E-01  5248   0.681E+00    0.540E-01
DAV:   2    -0.526028544461E+02    0.12455E-01   -0.26650E-02  5520   0.201E+00    0.164E-01
DAV:   3    -0.526021131016E+02    0.74134E-03   -0.39083E-03  5744   0.757E-01    0.598E-02
DAV:   4    -0.526021539280E+02   -0.40826E-04   -0.16925E-04  5648   0.789E-02    0.691E-03
DAV:   5    -0.526021567197E+02   -0.27917E-05   -0.25215E-06  6144   0.819E-03    0.240E-03
DAV:   6    -0.526021594449E+02   -0.27251E-05   -0.12730E-06  6592   0.395E-03    0.755E-04
DAV:   7    -0.526021595793E+02   -0.13443E-06   -0.11845E-08  3488   0.656E-04
   1 F= -.52602160E+02 E0= -.52600231E+02  d E =-.385712E-02

Nb4Tl2O11, as DFT relaxed it:
Cc; a 11.254, b 6.196, c 12.937, α 90.0, β 106.8, γ 90.0
Nb 4a 0.822 0.582 0.249
Nb 4a 0.678 0.082 0.250
Nb 4a 0.002 0.134 0.254
Nb 4a 0.755 0.248 0.002
Tl 4a 0.926 0.250 0.518
Tl 4a 0.076 0.251 0.983
O 4a 0.761 0.505 0.096
O 4a 0.738 0.003 0.403
O 4a 0.824 0.592 0.401
O 4a 0.674 0.093 0.098
O 4a 0.914 0.161 0.094
O 4a 0.084 0.159 0.404
O 4a 0.886 0.868 0.252
O 4a 0.113 0.867 0.247
O 4a 0.843 0.253 0.280
O 4a 0.657 0.752 0.220
O 4a 0.000 0.489 0.250
Nb has 6 or 7 O at 1.90–2.20 Å; Tl has 7 or 8 O at 2.64–3.19 Å.

The relaxation of Nb4Tl2O11 on the coarser k-mesh, printed by the script:
step   energy/eV  volume/Å³  force/(eV/Å)  pressure/GPa  cycles
   1  -633.65979    434.902        0.2104         -0.99      10
   2  -633.69307    432.399        0.0791        -0.028      15
   3  -633.69603    431.748         0.044         0.051      13
   4  -633.69654     431.79        0.0231         0.046      15

VASP's OSZICAR for Nb4Tl2O11, on the final 4×4×2 k-mesh:
       N       E                     dE             d eps       ncg     rms          rms(c)
DAV:   1    -0.635440839969E+03   -0.63544E+03   -0.15482E+01  8604   0.175E+01    0.347E+01
DAV:   2    -0.633703776869E+03    0.17371E+01   -0.64854E+00  8144   0.164E+01    0.135E+01
DAV:   3    -0.633735204869E+03   -0.31428E-01   -0.10009E+00  9496   0.591E+00    0.667E+00
DAV:   4    -0.633723438676E+03    0.11766E-01   -0.88392E-02  9272   0.204E+00    0.397E+00
DAV:   5    -0.633723952762E+03   -0.51409E-03   -0.23773E-02  9588   0.832E-01    0.563E-01
DAV:   6    -0.633723997945E+03   -0.45183E-04   -0.28044E-03  8976   0.318E-01    0.308E-01
DAV:   7    -0.633724051360E+03   -0.53415E-04   -0.67469E-04  8960   0.155E-01    0.274E-01
DAV:   8    -0.633724001235E+03    0.50125E-04   -0.17239E-04  9032   0.882E-02    0.341E-01
DAV:   9    -0.633723993642E+03    0.75929E-05   -0.19153E-05  4616   0.318E-02
   1 F= -.63372399E+03 E0= -.63372399E+03  d E =-.235715E-43

Nb7Tl3O19, as DFT relaxed it:
P-1; a 6.450, b 10.063, c 14.239, α 98.2, β 94.2, γ 107.3
Nb 2i 0.221 0.522 0.958
Nb 2i 0.562 0.097 0.893
Nb 2i 0.005 0.150 0.809
Nb 2i 0.377 0.709 0.742
Nb 2i 0.165 0.316 0.582
Nb 2i 0.846 0.780 0.650
Nb 2i 0.364 0.619 0.507
Tl 2i 0.992 0.822 0.908
Tl 2i 0.618 0.418 0.785
Tl 2i 0.402 0.027 0.632
O 1e 0.500 0.500 0.000
O 2i 0.667 0.277 0.969
O 1d 0.500 0.000 0.000
O 2i 0.874 0.067 0.909
O 2i 0.131 0.338 0.878
O 2i 0.917 0.546 0.935
O 2i 0.290 0.110 0.841
O 2i 0.284 0.607 0.837
O 2i 0.711 0.162 0.778
O 2i 0.463 0.891 0.805
O 2i 0.096 0.235 0.686
O 2i 0.667 0.685 0.743
O 2i 0.093 0.729 0.684
O 2i 0.928 0.962 0.717
O 2i 0.278 0.524 0.626
O 2i 0.471 0.311 0.592
O 2i 0.506 0.779 0.608
O 2i 0.887 0.351 0.538
O 2i 0.691 0.584 0.546
O 2i 0.090 0.165 0.474
Nb has 4 to 6 O at 1.81–2.15 Å, not counting longer bonds; Tl has 5 O at 2.66–3.19 Å; Nb–Nb contacts of 3.11 Å.

The relaxation of Nb7Tl3O19 on the coarser k-mesh, printed by the script:
step    energy/eV  volume/Å³  force/(eV/Å)  pressure/GPa  cycles
   1  -1050.83785    879.905        0.2494        -1.454      10
   2   -1050.9784    866.374         0.106         -0.16      19
   3  -1050.98532    865.138        0.0768         0.276      15
   4  -1050.99553    866.672         0.046         0.039      14
   5  -1050.99253    867.061        0.0545        -0.112      13
   6  -1050.99846    866.498        0.0131        -0.025      13

VASP's OSZICAR for Nb7Tl3O19, on the final 4×3×2 k-mesh:
       N       E                     dE             d eps       ncg     rms          rms(c)
DAV:   1    -0.105363673625E+04   -0.10536E+04   -0.25026E+01 13770   0.180E+01    0.493E+01
DAV:   2    -0.105101976933E+04    0.26170E+01   -0.91584E+00 13860   0.163E+01    0.193E+01
DAV:   3    -0.105109847287E+04   -0.78704E-01   -0.16811E+00 15440   0.527E+00    0.510E+00
DAV:   4    -0.105108289610E+04    0.15577E-01   -0.14995E-01 15050   0.253E+00    0.311E+00
DAV:   5    -0.105108512497E+04   -0.22289E-02   -0.36589E-02 15135   0.708E-01    0.128E+00
DAV:   6    -0.105108519732E+04   -0.72347E-04   -0.53480E-03 15310   0.352E-01    0.607E-01
DAV:   7    -0.105108511152E+04    0.85799E-04   -0.11998E-03 14560   0.184E-01    0.270E-01
DAV:   8    -0.105108511889E+04   -0.73781E-05   -0.80429E-04 15080   0.114E-01    0.463E-01
DAV:   9    -0.105108507206E+04    0.46837E-04   -0.14755E-04 11880   0.696E-02    0.938E-02
DAV:  10    -0.105108507411E+04   -0.20538E-05   -0.26647E-05  7320   0.304E-02
   1 F= -.10510851E+04 E0= -.10510851E+04  d E =-.295982E-34

Rb3Nb5O14, as DFT relaxed it:
P31m; a 9.713, b 9.713, c 4.023, α 90.0, β 90.0, γ 120.0
Rb 3c 0.000 0.383 0.900
Nb 3c 0.778 0.000 0.380
Nb 2b 0.333 0.667 0.392
O 6d 0.170 0.715 0.437
O 3c 0.000 0.166 0.426
O 3c 0.769 0.000 0.931
O 2b 0.333 0.667 0.931
Rb has 12 O at 2.84–3.36 Å; Nb has 5 O at 1.81–2.17 Å, not counting longer bonds.

The relaxation of Rb3Nb5O14 on the coarser k-mesh, printed by the script:
step   energy/eV  volume/Å³  force/(eV/Å)  pressure/GPa  cycles
   1  -318.47956    406.625        0.1298        -0.456      12
   2  -318.53815    398.904        0.1771         0.106      14
   3  -318.60021    393.657        0.2137         0.343      12
   4  -318.66145    388.712        0.2784         0.493      12
   5  -318.71866    384.086        0.3346         0.581      12
   6  -318.77697    379.349        0.4074         0.697      12
   7   -318.8355    374.738        0.4924         0.814      14
   8  -318.89633    370.055        0.6127         0.977      12
   9  -318.95679    365.455        0.7735         1.141      14
  10  -319.01697    360.779        0.9816         1.372      12
  11   -319.0766    356.171        1.2375         1.667      14
  12   -319.1357    351.757        1.5365         1.983      15
  13  -319.18786    347.701        1.8608         2.253      14
  14  -319.23433    343.982        2.1738          2.49      15
  15   -319.2888    342.205        2.3514         2.031      15
  16  -319.35508     341.49        2.1756         1.144      13
  17  -319.49504     341.98        1.6633         0.215      33
  18  -319.68809    336.246        1.3466         0.312      15
  19  -319.91237    333.842        0.4441         -1.26       5
  20   -319.9574    328.766        0.2761        -0.061      21
  21   -319.9748    330.303         0.177        -0.502      14
  22  -319.97695    329.657        0.1462        -0.129      15
  23  -319.98142    329.526        0.0858         0.017      16
  24  -319.98256    329.463        0.0688        -0.031      18
  25  -319.98266    329.517        0.0641         -0.05      16
  26  -319.98303    329.427        0.0415         0.005      33
  27  -320.11276    329.427        0.1235        -0.045      10
  28  -320.11727    328.627        0.0454        -0.026      33
  29  -320.12002    328.712        0.0391         0.028      16

VASP's OSZICAR for Rb3Nb5O14, on the final 6×3×3 k-mesh:
       N       E                     dE             d eps       ncg     rms          rms(c)
DAV:   1    -0.322653712347E+03   -0.32265E+03   -0.13332E+01  5064   0.187E+01    0.345E+01
DAV:   2    -0.320177775872E+03    0.24759E+01   -0.94486E+00  5480   0.215E+01    0.818E+00
DAV:   3    -0.320125297968E+03    0.52478E-01   -0.84617E-01  4720   0.564E+00    0.752E+00
DAV:   4    -0.320128082426E+03   -0.27845E-02   -0.15213E-01  5272   0.239E+00    0.682E+00
DAV:   5    -0.320119395745E+03    0.86867E-02   -0.51353E-02  5016   0.149E+00    0.835E-01
DAV:   6    -0.320120242422E+03   -0.84668E-03   -0.84695E-03  5520   0.424E-01    0.116E+00
DAV:   7    -0.320120069186E+03    0.17324E-03   -0.11785E-03  5328   0.228E-01    0.116E+00
DAV:   8    -0.320120083764E+03   -0.14578E-04   -0.14779E-04  5104   0.520E-02    0.128E+00
DAV:   9    -0.320120115935E+03   -0.32171E-04   -0.42711E-04  5032   0.166E-01    0.951E-01
DAV:  10    -0.320120039458E+03    0.76477E-04   -0.15912E-04  4864   0.861E-02    0.732E-01
DAV:  11    -0.320120028931E+03    0.10527E-04   -0.41892E-05  3944   0.440E-02    0.436E-01
DAV:  12    -0.320120028579E+03    0.35189E-06   -0.47801E-06  2152   0.169E-02
   1 F= -.32012003E+03 E0= -.32012003E+03  d E =-.150450E-19

Nb3TlO8, as DFT relaxed it:
Cmcm; a 3.793, b 21.722, c 8.910, α 90.0, β 90.0, γ 90.0
Nb 4c 0.000 0.758 0.750
Nb 8f 0.500 0.866 0.558
Tl 4c 0.500 0.515 0.750
O 4c 0.500 0.910 0.750
O 4c 0.500 0.785 0.750
O 8f 0.500 0.795 0.407
O 8f 0.500 0.659 0.408
O 8f 0.500 0.929 0.066
Nb has 4 or 5 O at 1.75–2.05 Å, not counting any longer bonds; Tl has 6 O at 2.79–2.97 Å.

The relaxation of Nb3TlO8 on the coarser k-mesh, printed by the script:
step   energy/eV  volume/Å³  force/(eV/Å)  pressure/GPa  cycles
   1  -417.60658    374.399        0.1318        -0.673      11
   2  -417.63575    366.951        0.1424         0.574      15
   3  -417.64414    367.008        0.0298          0.07      14

VASP's OSZICAR for Nb3TlO8, on the final 6×3×2 k-mesh:
       N       E                     dE             d eps       ncg     rms          rms(c)
DAV:   1    -0.418191365841E+03   -0.41819E+03   -0.91568E+00  5512   0.210E+01    0.364E+01
DAV:   2    -0.417653713350E+03    0.53765E+00   -0.16046E+00  5952   0.143E+01    0.185E+01
DAV:   3    -0.417668037756E+03   -0.14324E-01   -0.63944E-01  6504   0.456E+00    0.354E+00
DAV:   4    -0.417651159990E+03    0.16878E-01   -0.89099E-02  5840   0.306E+00    0.642E-01
DAV:   5    -0.417652571098E+03   -0.14111E-02   -0.20392E-02  6208   0.692E-01    0.149E+00
DAV:   6    -0.417652265109E+03    0.30599E-03   -0.21823E-03  6632   0.387E-01    0.883E-01
DAV:   7    -0.417652301580E+03   -0.36471E-04   -0.10693E-03  5936   0.169E-01    0.392E-01
DAV:   8    -0.417652198006E+03    0.10357E-03   -0.50611E-04  6120   0.171E-01    0.157E-01
DAV:   9    -0.417652200245E+03   -0.22388E-05   -0.77596E-05  5184   0.484E-02    0.112E-01
DAV:  10    -0.417652192759E+03    0.74860E-05   -0.10155E-05  3280   0.330E-02    0.293E-02
DAV:  11    -0.417652191308E+03    0.14505E-05   -0.13649E-05  3472   0.233E-02
   1 F= -.41765219E+03 E0= -.41765219E+03  d E =-.689435E-27

KNb3O8, as DFT relaxed it:
Cmcm; a 3.795, b 21.151, c 8.906, α 90.0, β 90.0, γ 90.0
K 4c 0.500 0.515 0.750
Nb 4c 0.000 0.758 0.750
Nb 8f 0.500 0.869 0.558
O 4c 0.500 0.915 0.750
O 4c 0.500 0.786 0.750
O 8f 0.500 0.796 0.407
O 8f 0.500 0.656 0.408
O 8f 0.500 0.932 0.068
K has 6 O at 2.73–2.85 Å; Nb has 4 or 5 O at 1.74–2.06 Å, not counting any longer bonds.

The relaxation of KNb3O8 on the coarser k-mesh, printed by the script:
step   energy/eV  volume/Å³  force/(eV/Å)  pressure/GPa  cycles
   1  -333.30456    363.507        0.1062         -0.58      11
   2  -333.32023    356.278        0.1161         0.754      14
   3  -333.33109    357.505        0.0285         0.111      14
   4  -333.33177    357.456         0.011        -0.034      15

VASP's OSZICAR for KNb3O8, on the final 6×3×2 k-mesh:
       N       E                     dE             d eps       ncg     rms          rms(c)
DAV:   1    -0.334016079106E+03   -0.33402E+03   -0.77076E+00  5160   0.168E+01    0.336E+01
DAV:   2    -0.333359244037E+03    0.65684E+00   -0.21194E+00  5992   0.123E+01    0.139E+01
DAV:   3    -0.333359868549E+03   -0.62451E-03   -0.43845E-01  5704   0.523E+00    0.438E+00
DAV:   4    -0.333339630264E+03    0.20238E-01   -0.60896E-02  5968   0.259E+00    0.237E+00
DAV:   5    -0.333339915632E+03   -0.28537E-03   -0.10889E-02  5578   0.685E-01    0.950E-01
DAV:   6    -0.333340341332E+03   -0.42570E-03   -0.18621E-03  6272   0.324E-01    0.225E-01
DAV:   7    -0.333340161735E+03    0.17960E-03   -0.57539E-04  5996   0.215E-01    0.250E-01
DAV:   8    -0.333340121647E+03    0.40088E-04   -0.23760E-04  6104   0.955E-02    0.274E-01
DAV:   9    -0.333340126689E+03   -0.50420E-05   -0.16906E-04  5220   0.965E-02    0.113E-01
DAV:  10    -0.333340117411E+03    0.92782E-05   -0.41721E-05  4672   0.700E-02    0.338E-02
DAV:  11    -0.333340117948E+03   -0.53674E-06   -0.75690E-06  2836   0.188E-02
   1 F= -.33334012E+03 E0= -.33334012E+03  d E =-.253354E-37
